# Phonons of S in DFT: VBSO3

Calculated with VASP (r²SCAN+rVV10) and phonopy.

## The displacements

| Run | Atom | Displacement (Å) | Energy above the undisplaced cell (meV) | Restoring force over displacement (eV/Å²) | Electronic steps |
| --- | --- | --- | --- | --- | --- |
| 1 | S 1 | −0.0000 −0.0200 0.0000 | 2.38 | 12.168 | 10 |
| 2 | S 1 | 0.0000 −0.0093 0.0177 | 1.68 | 7.979 | 10 |
| 3 | S 1 | −0.0185 0.0076 0.0000 | 2.54 | 8.665 | 10 |
| 4 | S 25 | −0.0000 −0.0200 0.0000 | 1.26 | 4.256 | 10 |
| 5 | S 25 | 0.0000 −0.0093 0.0177 | 2.18 | 12.459 | 10 |
| 6 | S 25 | −0.0185 0.0076 0.0000 | 1.50 | 11.455 | 10 |
| 7 | S 49 | −0.0000 −0.0200 0.0000 | 2.10 | 11.869 | 10 |
| 8 | S 49 | 0.0000 −0.0093 0.0177 | 2.29 | 11.000 | 10 |
| 9 | S 49 | −0.0185 0.0076 0.0000 | 1.82 | 7.382 | 10 |
| 10 | S 73 | −0.0000 −0.0200 0.0000 | 2.08 | 8.909 | 10 |
| 11 | S 73 | 0.0000 −0.0093 0.0177 | 1.37 | 4.610 | 10 |
| 12 | S 73 | −0.0185 0.0076 0.0000 | 1.60 | 10.238 | 10 |
| 13 | S 1 | 0.0000 0.0200 0.0000 | 2.72 | 13.327 | 10 |
| 14 | S 1 | 0.0000 0.0093 −0.0177 | 1.47 | 7.730 | 10 |
| 15 | S 1 | 0.0185 −0.0076 0.0000 | 0.89 | 8.447 | 10 |
| 16 | S 25 | 0.0000 0.0200 0.0000 | 0.46 | 4.280 | 10 |
| 17 | S 25 | 0.0000 0.0093 −0.0177 | 2.68 | 11.856 | 10 |
| 18 | S 25 | 0.0185 −0.0076 0.0000 | 3.16 | 11.822 | 10 |
| 19 | S 49 | 0.0000 0.0200 0.0000 | 2.76 | 12.384 | 10 |
| 20 | S 49 | 0.0000 0.0093 −0.0177 | 2.31 | 11.939 | 10 |
| 21 | S 49 | 0.0185 −0.0076 0.0000 | 1.14 | 7.379 | 10 |
| 22 | S 73 | 0.0000 0.0200 0.0000 | 1.42 | 8.562 | 10 |
| 23 | S 73 | 0.0000 0.0093 −0.0177 | 0.47 | 4.526 | 10 |
| 24 | S 73 | 0.0185 −0.0076 0.0000 | 2.55 | 10.490 | 10 |

## The run that the report quotes

```
DAV:   4    -0.751072408610E+03    0.42546E-02   -0.47297E-02   864   0.315E-01    0.314E-01
DAV:   5    -0.751072516387E+03   -0.10778E-03   -0.35963E-03  1024   0.863E-02    0.215E-01
DAV:   6    -0.751072533357E+03   -0.16970E-04   -0.36087E-04   896   0.297E-02    0.649E-02
DAV:   7    -0.751072582434E+03   -0.49077E-04   -0.11507E-04   872   0.168E-02    0.256E-02
DAV:   8    -0.751072575388E+03    0.70467E-05   -0.16273E-05   856   0.625E-03    0.766E-03
DAV:   9    -0.751072579777E+03   -0.43893E-05   -0.40172E-06   512   0.322E-03    0.325E-03
DAV:  10    -0.751072579456E+03    0.32064E-06   -0.11956E-06   496   0.201E-03
   1 F= -.75107258E+03 E0= -.75107258E+03  d E =-.328443E-13
```

```
  FREE ENERGIE OF THE ION-ELECTRON SYSTEM (eV)
  ---------------------------------------------------
  free  energy   TOTEN  =      -751.07257946 eV

  energy  without entropy=     -751.07257946  energy(sigma->0) =     -751.07257946
 POSITION                                       TOTAL-FORCE (eV/Angst)
 -----------------------------------------------------------------------------------
    -13.13442    -10.52318      7.91109         0.024199     -0.271338     -0.030739
     -7.96238     -4.18361      7.91109         0.042191     -0.004778     -0.007373
     -2.79034    -10.54318      7.91109         0.042263     -0.004775     -0.007559
    -13.13442     -8.53552      4.27500         0.042394      0.005078      0.006475
     -7.96239     -2.17595      4.27500         0.042131      0.004551      0.007736
     -2.79035     -8.53552      4.27500         0.042129      0.004552      0.007726
    -12.72578      2.17596      4.27500        -0.041716     -0.005033      0.007772
     -7.55374     -4.18361      4.27500        -0.042056     -0.004723      0.007666
     -2.38170    -10.54318      4.27500        -0.042082     -0.004873      0.007724
    -12.72577     -8.53552      7.91109        -0.058670      0.222822     -0.021327
     -7.55373     -2.17595      7.91109        -0.042238      0.005109     -0.007832
     -2.38169     -8.53552      7.91109        -0.042432      0.005033     -0.007849
    -10.13976    -11.71532     10.36805        -0.043126      0.004740      0.006761
     -4.96772     -5.35575     10.36805        -0.042178      0.004826      0.007513
    -15.31180     -5.35575     10.36805        -0.042029      0.005252      0.007568
    -15.31179     -1.00383      1.81804        -0.042018     -0.004687     -0.007850
    -10.13975     -7.36341      1.81804        -0.042130     -0.004557     -0.007730
     -4.96771     -1.00383      1.81804        -0.042180     -0.004569     -0.007723
     -0.20432     -5.35575      1.81804         0.042037      0.004740     -0.007569
    -10.54840     -5.35575      1.81804         0.042177      0.004735     -0.007593
     -5.37636      1.00383      1.81804         0.042146      0.004808     -0.007693
    -10.54840    -13.72298     10.36805         0.042474     -0.005858      0.007820
     -5.37637     -7.36341     10.36805         0.042246     -0.005019      0.007748
     -0.20433    -13.72298     10.36805         0.042818     -0.005867      0.007031
    -14.68110    -10.91816      9.21430        -0.050221      0.041638      0.046894
     -9.50906     -4.55859      9.21430        -0.035499      0.020284      0.026882
     -4.33702    -10.91816      9.21430        -0.035635      0.020252      0.026926
    -14.68110     -8.16056      2.97180        -0.036336     -0.019259     -0.027058
     -9.50906     -1.80099      2.97180        -0.035711     -0.019642     -0.026947
     -4.33702     -8.16056      2.97180        -0.035802     -0.019649     -0.027068
    -11.17910      1.80099      2.97180         0.035749      0.019917     -0.026818
     -6.00706     -4.55859      2.97180         0.035647      0.019935     -0.027015
     -0.83502    -10.91816      2.97180         0.035643      0.019973     -0.026765
    -11.17910     -8.16056      9.21430         0.081544     -0.006888      0.065895
     -6.00706    -14.52013      9.21430         0.035629     -0.019922      0.026889
     -0.83502     -8.16056      9.21430         0.035930     -0.019614      0.026868
     -8.59308    -11.34034      9.06485         0.035615     -0.019742     -0.027094
     -3.42104     -4.98077      9.06485         0.035742     -0.020081     -0.026803
    -13.76512     -4.98077      9.06485         0.035329     -0.019653     -0.026542
    -13.76512     -1.37880      3.12125         0.035791      0.019797      0.026521
     -8.59308     -7.73837      3.12125         0.035638      0.019720      0.026915
     -3.42104     -1.37880      3.12125         0.035784      0.019736      0.027073
     -1.75100     -4.98077      3.12125        -0.035718     -0.019859      0.026974
    -12.09508     -4.98077      3.12125        -0.035660     -0.019902      0.026829
     -6.92304    -11.34034      3.12125        -0.035674     -0.020010      0.027059
    -12.09508     -1.37880      9.06485        -0.035276      0.022640     -0.027365
     -6.92304     -7.73837      9.06485        -0.035717      0.019831     -0.026843
     -1.75100    -14.09794      9.06485        -0.036305      0.020126     -0.026880
    -13.87717    -11.55426     10.99408         0.020103     -0.006759     -0.029836
     -8.70513     -5.19469     10.99408         0.012518     -0.015024     -0.010921
     -3.53309    -11.55426     10.99408         0.012649     -0.014912     -0.010688
     -3.53310     -7.52446      1.19202         0.012629      0.014943      0.010866
    -13.87718     -7.52446      1.19202         0.013073      0.014613      0.010926
     -8.70514     -1.16489      1.19202         0.012787      0.014846      0.010753
    -11.98302      1.16488      1.19202        -0.013032     -0.015138      0.010373
     -6.81099     -5.19469      1.19202        -0.012711     -0.015101      0.010589
     -1.63895    -11.55426      1.19202        -0.012826     -0.014836      0.010445
     -6.81098    -13.88403     10.99408        -0.012799      0.014989     -0.010728
     -1.63894     -7.52446     10.99408        -0.012936      0.015024     -0.010602
    -11.98302     -7.52446     10.99408        -0.011741      0.013711     -0.015004
     -9.39701    -10.70424      7.28507        -0.011777      0.014602      0.010791
     -4.22497     -4.34467      7.28507        -0.012648      0.014884      0.010732
    -14.56904     -4.34467      7.28507        -0.012519      0.014647      0.010701
    -14.56904     -2.01490      4.90103        -0.012231     -0.013020     -0.010193
     -9.39700     -8.37447      4.90103        -0.012412     -0.015033     -0.010949
     -4.22496     -2.01490      4.90103        -0.012755     -0.014914     -0.010785
     -0.94707     -4.34467      4.90103         0.012598      0.015378     -0.010680
    -11.29115     -4.34467      4.90103         0.012229      0.014484     -0.010413
     -6.11911    -10.70424      4.90103         0.012785      0.015120     -0.010609
    -11.29116     -2.01490      7.28507         0.013065     -0.015083      0.010548
     -6.11912     -8.37447      7.28507         0.012795     -0.015011      0.010695
     -0.94708    -14.73404      7.28507         0.012953     -0.014770      0.011561
    -13.85572     -3.62668      0.13327        -0.025097      0.012930     -0.012956
     -8.68368      2.73289      0.13327        -0.018787      0.015555     -0.016921
     -3.51164     -3.62668      0.13327        -0.018816      0.015545     -0.016950
     -8.68368     -9.09246     12.05283        -0.018530     -0.015772      0.016830
     -3.51164    -15.45204     12.05283        -0.018442     -0.015812      0.017108
    -13.85572     -2.73289     12.05283        -0.018681     -0.015874      0.016928
    -12.00447     -3.62668     12.05283         0.018618      0.015572      0.016847
     -6.83243     -9.98625     12.05283         0.018421      0.015367      0.016982
     -1.66040    -16.34582     12.05283         0.018226      0.015277      0.016658
     -1.66040     -2.73289      0.13327         0.018633     -0.015780     -0.016892
    -12.00447     -2.73289      0.13327         0.018214     -0.014973     -0.021535
     -6.83243     -9.09246      0.13327         0.018612     -0.015727     -0.016880
     -9.41845      0.44689      5.95978         0.018209     -0.015459      0.017028
     -4.24641     -5.91268      5.95978         0.018778     -0.015525      0.016914
    -14.59049     -5.91268      5.95978         0.018174     -0.015017      0.016398
    -14.59049     -0.44689      6.22631         0.019448      0.017777     -0.013446
     -9.41845     -6.80647      6.22631         0.018728      0.015513     -0.016871
     -4.24641    -13.16604      6.22631         0.018693      0.015804     -0.016923
     -0.92562     -5.91268      6.22631        -0.018359     -0.015616     -0.017333
    -11.26970     -5.91268      6.22631        -0.017818     -0.014195     -0.016717
     -6.09766    -12.27225      6.22631        -0.018540     -0.015415     -0.016934
    -11.26970     -0.44689      5.95978        -0.019125      0.016554      0.018437
     -6.09766     -6.80647      5.95978        -0.018625      0.015692      0.016896
     -0.92562    -13.16604      5.95978        -0.018568      0.016143      0.016526
 -----------------------------------------------------------------------------------
    total drift:                                0.000069     -0.000006     -0.000049
```

## Frequencies at the wave vectors that the supercell holds, in THz

(0.333, −0.333, 0.333): 0.83 0.90 1.15 1.16 1.17 1.26 1.32 1.35 1.39 1.45 1.53 1.57 1.72 1.74 1.75 1.77 1.79 1.90 1.97 2.02 2.03 2.05 2.30 2.39 2.41 2.53 2.62 2.63 2.63 2.71 2.73 2.88 4.27 4.34 4.51 4.56 4.56 4.57 4.73 4.79 5.60 5.70 5.71 5.81 5.86 5.93 5.98 6.08 6.53 6.56 6.67 6.74 7.07 7.08 7.11 7.17 7.26 7.36 7.54 7.56 7.61 7.70 7.73 7.74 11.07 11.09 11.10 11.10 11.97 11.98 12.01 12.01 12.10 12.11 12.12 12.18 13.76 13.79 13.82 13.83 13.84 13.86 13.87 13.88 14.00 14.00 14.01 14.02 14.09 14.09 14.16 14.18 14.27 14.28 14.32 14.34
